# Searches of neighbouring compositions: Sc3Si2As3F32

DFT here is VASP in r²SCAN+rVV10. “The potential” is a learned interatomic potential.

ScF3, as DFT relaxed it:
Pm-3m; a 4.020, b 4.020, c 4.020, α 90.0, β 90.0, γ 90.0
Sc 1a 0.000 0.000 0.000
F 3d 0.500 0.000 0.000
Sc has 6 F at 2.01 Å.

The relaxation of ScF3 on the coarser k-mesh, printed by the script:
step  energy/eV  volume/Å³  force/(eV/Å)  pressure/GPa  cycles
   1   -39.0897     65.407             0        -0.666       8
   2  -39.09026      64.97             0         0.003      13

VASP's OSZICAR for ScF3, on the final 6×6×6 k-mesh:
       N       E                     dE             d eps       ncg     rms          rms(c)
DAV:   1    -0.391117551084E+02   -0.39112E+02   -0.61079E-01  1632   0.141E+01    0.864E-01
DAV:   2    -0.390919097210E+02    0.19845E-01   -0.29354E-02  2064   0.333E+00    0.335E-01
DAV:   3    -0.390914314848E+02    0.47824E-03   -0.44104E-03  1808   0.729E-01    0.169E-01
DAV:   4    -0.390912907561E+02    0.14073E-03   -0.81112E-04  2288   0.373E-01    0.416E-02
DAV:   5    -0.390912131799E+02    0.77576E-04   -0.10429E-04  2256   0.118E-01    0.235E-02
DAV:   6    -0.390912134330E+02   -0.25310E-06   -0.15143E-05  2304   0.779E-02    0.347E-03
DAV:   7    -0.390912011156E+02    0.12317E-04   -0.58757E-07  1248   0.807E-03    0.146E-03
DAV:   8    -0.390911990050E+02    0.21106E-05   -0.19186E-07  1312   0.615E-03    0.175E-04
DAV:   9    -0.390911986259E+02    0.37914E-06   -0.67068E-08  1008   0.404E-03
   1 F= -.39091199E+02 E0= -.39091199E+02  d E =-.122802E-53

Sc, as DFT relaxed it:
P63/mmc; a 3.320, b 3.320, c 5.156, α 90.0, β 90.0, γ 120.0
Sc 2c 0.333 0.667 0.250
Sc has 12 neighbours at 3.21–3.32 Å.

The relaxation of Sc on the coarser k-mesh, printed by the script:
step  energy/eV  volume/Å³  force/(eV/Å)  pressure/GPa  cycles
   1  -27.06663     50.782             0         -1.49       7
   2  -27.07358     49.773             0        -0.437       9
   3  -27.07911     48.862             0         0.302       8
   4  -27.08414     49.227             0        -0.002       9

VASP's OSZICAR for Sc, on the final 12×12×7 k-mesh:
       N       E                     dE             d eps       ncg     rms          rms(c)
DAV:   1    -0.270800609267E+02   -0.27080E+02   -0.41828E-01  5960   0.627E+00    0.282E-01
DAV:   2    -0.270831764044E+02   -0.31155E-02   -0.97849E-03  5640   0.138E+00    0.207E-01
DAV:   3    -0.270842426743E+02   -0.10663E-02   -0.22460E-03  6328   0.554E-01    0.594E-02
DAV:   4    -0.270841738081E+02    0.68866E-04   -0.90797E-05  6056   0.142E-01    0.315E-02
DAV:   5    -0.270841407089E+02    0.33099E-04   -0.14186E-04  5832   0.147E-01    0.460E-03
DAV:   6    -0.270841395298E+02    0.11791E-05   -0.62258E-06  5912   0.473E-02    0.110E-03
DAV:   7    -0.270841399511E+02   -0.42133E-06   -0.15835E-07  3176   0.839E-03
   1 F= -.27084140E+02 E0= -.27074973E+02  d E =-.183330E-01

F, as DFT relaxed it:
C2/c; a 4.897, b 3.248, c 6.454, α 90.0, β 90.3, γ 90.0
F 8f 0.250 0.153 0.403
.

The relaxation of F on the coarser k-mesh, printed by the script:
step  energy/eV  volume/Å³  force/(eV/Å)  pressure/GPa  cycles
   1  -11.46921     64.891        0.2517         -0.49       9
   2  -11.47731     63.601        0.2609        -0.461      11
   3  -11.50383     59.038        0.2627        -0.284       9
   4  -11.52459     53.914        0.2438         0.162       8
   5  -11.52902     50.344        0.1375         0.698       9
   6  -11.53162     51.706        0.0215        -0.104      10
   7    -11.532     51.664        0.0271         -0.13      10
   8  -11.53315      51.13         0.053        -0.134       9
   9  -11.53276     50.848        0.0136         0.065       9
  10  -11.53375     51.375        0.0321          0.07       9
  11  -11.53367     51.364         0.029        -0.116      10
  12  -11.53381     51.331        0.0025        -0.001      10

VASP's OSZICAR for F, on the final 12×12×5 k-mesh:
       N       E                     dE             d eps       ncg     rms          rms(c)
DAV:   1    -0.115342276507E+02   -0.11534E+02   -0.59363E-01 11192   0.128E+01    0.487E-01
DAV:   2    -0.115349941301E+02   -0.76648E-03   -0.16588E-02 15028   0.133E+00    0.302E-01
DAV:   3    -0.115353210069E+02   -0.32688E-03   -0.26008E-03 15972   0.687E-01    0.821E-02
DAV:   4    -0.115352641374E+02    0.56870E-04   -0.61867E-05 18148   0.125E-01    0.510E-02
DAV:   5    -0.115352414338E+02    0.22704E-04   -0.94363E-05 17316   0.166E-01    0.502E-03
DAV:   6    -0.115352425618E+02   -0.11280E-05   -0.10299E-06  9624   0.115E-02
   1 F= -.11535243E+02 E0= -.11535243E+02  d E =-.145215E-12

Si, as DFT relaxed it:
Fd-3m (origin choice 1); a 5.431, b 5.431, c 5.431, α 90.0, β 90.0, γ 90.0
Si 8a 0.250 0.250 0.250
Si has 4 neighbours at 2.35 Å.

The relaxation of Si on the coarser k-mesh, printed by the script:
step  energy/eV  volume/Å³  force/(eV/Å)  pressure/GPa  cycles
   1  -17.39534      40.33             0        -0.631       6
   2  -17.39587     40.047             0         0.058       9

VASP's OSZICAR for Si, on the final 11×11×11 k-mesh:
       N       E                     dE             d eps       ncg     rms          rms(c)
DAV:   1    -0.174033457914E+02   -0.17403E+02   -0.31831E-01  3840   0.149E+00    0.244E+00
DAV:   2    -0.174041283058E+02   -0.78251E-03   -0.33758E-03  5040   0.170E-01    0.167E+00
DAV:   3    -0.174040156921E+02    0.11261E-03   -0.13377E-04  3920   0.362E-02    0.394E-01
DAV:   4    -0.174040644098E+02   -0.48718E-04   -0.42120E-06  4784   0.664E-03    0.223E-02
DAV:   5    -0.174040669859E+02   -0.25760E-05   -0.59584E-07  4464   0.213E-03    0.268E-03
DAV:   6    -0.174040669708E+02    0.15058E-07   -0.26369E-08  3376   0.498E-04
   1 F= -.17404067E+02 E0= -.17404067E+02  d E =-.169511E-09

AsF4, as DFT relaxed it:
P21/m; a 5.295, b 7.701, c 6.747, α 90.0, β 96.4, γ 90.0
As 2e 0.202 0.750 0.807
As 2e 0.508 0.750 0.317
F 4f 0.225 0.973 0.818
F 2e 0.986 0.750 0.975
F 4f 0.290 0.585 0.319
F 2e 0.465 0.750 0.027
F 2e 0.464 0.750 0.667
F 2e 0.987 0.750 0.600
As has 3 or 6 F at 1.70–1.94 Å.

The relaxation of AsF4 on the coarser k-mesh, printed by the script:
step   energy/eV  volume/Å³  force/(eV/Å)  pressure/GPa  cycles
   1  -147.22097    301.203        0.0911        -0.762       8
   2  -147.25736    295.218        0.1131        -0.525      12
   3  -147.30956    281.858        0.0995         0.035      14
   4  -147.29646    270.878        0.2241         0.536      13
   5  -147.31712    272.967         0.075         0.304      10
   6  -147.32125    275.343        0.0357        -0.016      10
   7  -147.32165    274.989        0.0134             0      10
   8  -147.32066    273.417        0.0189          0.15      10

VASP's OSZICAR for AsF4, on the final 5×4×3 k-mesh:
       N       E                     dE             d eps       ncg     rms          rms(c)
DAV:   1    -0.147313888353E+03   -0.14731E+03   -0.38696E+00  6048   0.194E+01    0.166E+00
DAV:   2    -0.147324823419E+03   -0.10935E-01   -0.29824E-01  6464   0.474E+00    0.867E-01
DAV:   3    -0.147324625950E+03    0.19747E-03   -0.44734E-02  7912   0.158E+00    0.380E-01
DAV:   4    -0.147324653961E+03   -0.28011E-04   -0.32149E-03  7504   0.686E-01    0.140E-01
DAV:   5    -0.147324735315E+03   -0.81354E-04   -0.74038E-04  6848   0.193E-01    0.318E-02
DAV:   6    -0.147324735169E+03    0.14564E-06   -0.10271E-04  7216   0.101E-01    0.168E-02
DAV:   7    -0.147324732309E+03    0.28603E-05   -0.17270E-05  4720   0.466E-02
   1 F= -.14732473E+03 E0= -.14732473E+03  d E =-.458869E-19

As2F13, as DFT relaxed it:
P-1; a 4.865, b 6.461, c 7.050, α 67.5, β 81.6, γ 71.2
As 2i 0.847 0.876 0.275
F 2i 0.600 0.485 0.922
F 1a 0.000 0.000 0.000
F 2i 0.203 0.726 0.340
F 2i 0.886 0.117 0.303
F 2i 0.710 0.767 0.515
F 2i 0.513 0.043 0.168
F 2i 0.831 0.654 0.202
As has 6 F at 1.69–1.93 Å.

The relaxation of As2F13 on the coarser k-mesh, printed by the script:
step  energy/eV  volume/Å³  force/(eV/Å)  pressure/GPa  cycles
   1  -91.16093    250.298        0.6215         -0.93       8
   2  -91.19199    245.325         0.632         -0.89      41
   3  -91.19202    245.325        0.6333        -0.903       5
   4  -91.22196     240.45        0.6388        -0.852      47
   5   -91.2881    229.806        0.6313        -0.675       7
   6  -91.35111    218.947        0.6434        -0.356       5
   7  -91.40698    208.286        0.5566         0.026       5
   8  -91.44258    199.396        0.2801         0.361      18
   9  -91.45361    194.397        0.1573         0.452      18
  10  -91.45703     195.39        0.0749          0.15      14
  11  -91.45987    197.211        0.0816         -0.13      13
  12  -91.46169    198.727        0.0496        -0.297      17
  13  -91.46559    197.541        0.1477         0.028      31
  14  -91.47072    195.917        0.1219         0.225      21
  15  -91.47579    193.314        0.0892         0.336      17
  16  -91.47526    193.337        0.1195        -0.142      15
  17  -91.47759    193.713        0.0197          0.02      14

VASP's OSZICAR for As2F13, on the final 7×6×5 k-mesh:
       N       E                     dE             d eps       ncg     rms          rms(c)
DAV:   1    -0.914964902922E+02   -0.91496E+02   -0.79836E-05 36153   0.442E-02    0.410E-02
DAV:   2    -0.914964873229E+02    0.29693E-05   -0.61062E-06 25740   0.185E-02    0.271E-02
DAV:   3    -0.914964849171E+02    0.24058E-05   -0.42378E-05 32013   0.265E-02    0.177E-02
DAV:   4    -0.914964826058E+02    0.23113E-05   -0.13109E-05 25065   0.245E-02    0.724E-03
DAV:   5    -0.914964854662E+02   -0.28604E-05   -0.58948E-07 23598   0.746E-03
   1 F= -.91496485E+02 E0= -.91475882E+02  d E =-.412062E-01  mag=     0.9999

The lowest states of the two searches for SiF4, in the potential:
group  atoms  Å³/atom  meV/atom
I-43m      5    15.31       0.0
I-43m      5    15.31       0.0
C2221     20    15.55       3.7
Pm        20    15.57       3.8
C2/c      10    14.13       4.1
C2/c      10    14.12       4.1
P1        20    15.44       4.4
I-42m      5    14.51       4.4
I-42m      5    14.52       4.4
P1        20    15.43       4.4
C2        15    14.23       4.4
I-42m      5    14.72       4.5

The lowest of them:
I-43m; a 5.350, b 5.350, c 5.350, α 90.0, β 90.0, γ 90.0
Si 2a 0.000 0.000 0.000
F 8c 0.832 0.168 0.168
Si has 4 F at 1.55 Å.

The lowest states of the two searches for AsF5, in the potential:
group    atoms  Å³/atom  meV/atom
P63/mmc     12    14.16       0.0
P63/mmc     12    14.16       0.0
P-1         24    14.23       1.3
C2/m        36    14.25       1.5
P21/m       12    14.27       1.8
P21/m       12    14.28       1.8
P21/m       24    14.23       2.1
P21/m       12    14.24       2.3
Pmn21       24    14.25       2.3
P21/c       24    14.16       3.0
P21/c       24    14.20       3.1
Pca21       24    14.18       3.2

The lowest of them:
P63/mmc; a 5.612, b 5.612, c 6.229, α 90.0, β 90.0, γ 120.0
As 2c 0.667 0.333 0.750
F 4f 0.333 0.667 0.524
F 6h 0.163 0.325 0.250
As has 5 F at 1.66–1.70 Å.

The lowest states of the two searches for ScF3, in the potential:
group    atoms  Å³/atom  meV/atom
R-3c         8    15.92       0.0
R-3c         8    15.91       0.0
P-1          8    15.98       0.0
C2/c         8    15.99       0.0
Imma         8    16.03       0.0
Imma         8    16.11       0.1
I4/mcm       8    16.11       0.1
P4/mbm       8    16.14       0.1
Pm-3m        4    16.22       0.1
Pm-3m        4    16.22       0.1
P6/mmm      12    17.70      11.8
P63/mmc     24    17.70      11.8

The lowest of them:
R-3c; a 5.629, b 5.629, c 13.920, α 90.0, β 90.0, γ 120.0
Sc 6b 0.000 0.000 0.500
F 18e 0.874 0.207 0.417
Sc has 6 F at 2.01 Å.
